# Inelastic neutron scattering: ScTl8FeBr12Cl2, polymorph S703

The nominal charges in ScTl8FeBr12Cl2 are Sc +3, Tl +1, Fe +3, Br -1 and Cl -1.

Inelastic neutron scattering of polymorph S703: peaks of a powder's coherent one-phonon spectrum at 20 K, from the learned potential's phonons, averaged over Q from 2 to 10 1/Å
A peak is a bin, 0.51 meV wide, that stands over three combined standard errors above the dip between it and any higher one. The search starts after the first bin that lies wholly above 0.1 THz, and at most the ten highest are listed.
| Energy (meV) | THz | S (fm² per meV and atom) | Standard error of S over ten batches of directions |
| --- | --- | --- | --- |
| 3.3 | 0.80 | 1.0870 | ±0.0177 |
| 6.9 | 1.66 | 0.4695 | ±0.0038 |
| 10.9 | 2.64 | 0.2996 | ±0.0068 |
| 12.4 | 3.01 | 0.2179 | ±0.0033 |
| 13.5 | 3.26 | 0.2160 | ±0.0029 |
| 15.5 | 3.75 | 0.2105 | ±0.0034 |
| 17.5 | 4.24 | 0.1325 | ±0.0023 |
| 19.6 | 4.73 | 0.2026 | ±0.0040 |
| 22.1 | 5.34 | 0.1541 | ±0.0035 |
| 25.7 | 6.21 | 0.1560 | ±0.0023 |

Limits and warnings
The bars cover the sampling alone. Incoherent scattering, absorption, scattering by several phonons and the modes' widths are left out, as is which Q and E an instrument can reach.
In S703 42% of the rms force at 300 K isn't harmonic, so its values at that temperature and above are rough.
No separate long-range electric term is added to the phonons, so the splitting of longitudinal from transverse optical modes is missing at Γ and rough near it.
The potential has no spins, and magnetic scattering is left out.

Wall time and hardware
The phonons, the pair distributions and the neutron spectra together, in the learned potential, for S703 (48 atoms in the cell): 24 s on one H100 and 20 CPU cores, both shared with up to five other calculations.
